# Powder patterns and thermal motion: La4Pr3Mo4O24, polymorph S60

DFT here is VASP in r²SCAN+rVV10.

The nominal charges in La4Pr3Mo4O24 are La +3, Pr +4, Mo +6 and O -2.

Conventional cell of polymorph S60 at 300 K, from DFT's static cell and the learned potential's expansion by zero-point and thermal motion together
| Space group | a (Å) | b | c | α (°) | β | γ |
| --- | --- | --- | --- | --- | --- | --- |
| P1 | 5.625 | 8.562 | 11.270 | 73.0 | 76.9 | 86.0 |

Its highest X-ray peaks from 2θ = 3.1° to 70°, simulated for a wavelength of 1.5406 Å and lines 0.12° wide, each given by the reflection that adds the most at its top, and how far the learned potential's own cell would shift that
| h k l | d (Å) | 2θ (°) | Peak's height (highest = 100) | Shift in 2θ (°) |
| --- | --- | --- | --- | --- |
| −1 1 2 | 3.403 | 26.16 | 100 | 0.07 |
| 1 2 0 | 3.283 | 27.14 | 80 | 0.04 |
| 1 −2 1 | 3.042 | 29.34 | 64 | 0.08 |
| 0 1 −3 | 2.934 | 30.44 | 32 | 0.23 |
| 2 0 1 | 2.803 | 31.90 | 43 | 0.05 |
| 0 3 2 | 2.766 | 32.34 | 27 | −0.03 |

Mean square displacements in S60 at 300 K, in the learned potential (Å²)
| O | Mo | La | Pr |
| --- | --- | --- | --- |
| 0.0107 | 0.0058 | 0.0071 | 0.0060 |

Limits and warnings
Texture, absorption, anomalous scattering and diffuse scattering are left out.
The neutron pattern is the nuclei's alone, with no magnetic lines.
No separate long-range electric term is added to the phonons, so the splitting of longitudinal from transverse optical modes is missing at Γ and rough near it.


DFT did not finish relaxing S60, so its peaks' angles, and their shifts in the learned potential's cell, are for a cell that isn't
  at DFT's minimum.